# Charges and bonding: KLuBr4, polymorph S4

Calculated with VASP (r²SCAN+rVV10, r²SCAN and HSE06).

The nominal charges in KLuBr4 are K +1, Lu +3 and Br -1.

Charges and bonding of KLuBr4 in polymorph S4
Structure: S4 (P-1), 48 atoms
Method: Bader basins of the density in r²SCAN with rVV10, by critic2

Bader charges (e) and basin volumes (Å³), as each element's mean (± is the change with lighter settings and to HSE06, and at least 0.01)
K: +0.86 ± 0.01, nominal charge +1, volume 22.8
Lu: +2.03 ± 0.02, nominal charge +3, volume 14.2
Br: -0.72 ± 0.01, nominal charge -1, volume 40.8, sites from -0.74 to -0.71
Nominal charges are assumed with the formula, for every polymorph alike, and need not be this structure's oxidation states

Hirshfeld charges (e), as each element's mean
K +0.21, Lu +0.45, Br -0.17

Least density on the line between neighbours (e/Å³), as a mean, with their mean distance and the ELF there
Lu–Br: 0.31 at 2.75 Å, ELF 0.18
K–Br: 0.06 at 3.41 Å, ELF 0.02

Range of the smooth density's electrostatic energy at the nuclei, among each element's sites (eV; not core levels: no exchange, correlation or one-centre terms)
K 0.18, Lu 0.11, Br 0.82

Wall time and hardware
Rough PBE steps, only to start the orbitals (for the charges), in VASP at 600 eV, 48 atoms of S4 (P-1), 12 k-points, 300 bands: 719 s on 60 CPU cores (Intel(R) Xeon(R) Processor)
r²SCAN+rVV10, self-consistent (for the charges), in VASP at 600 eV, 48 atoms of S4 (P-1), 12 k-points, 300 bands: 862 s on 60 CPU cores (Intel(R) Xeon(R) Processor)
r²SCAN+rVV10, ELF of converged orbitals (for the charges), in VASP at 600 eV, 48 atoms of S4 (P-1), 12 k-points, 300 bands: 25 s on 60 CPU cores (Intel(R) Xeon(R) Processor)
Rough PBE steps, only to start the orbitals (for the charges' error bars), in VASP at 500 eV, 48 atoms of S4 (P-1), 2 k-points, 300 bands: 67 s on 60 CPU cores (Intel(R) Xeon(R) Processor)
r²SCAN, self-consistent (for the charges' error bars), in VASP at 500 eV, 48 atoms of S4 (P-1), 2 k-points, 300 bands: 179 s on 60 CPU cores (Intel(R) Xeon(R) Processor)
HSE06, self-consistent from converged r²SCAN orbitals (for the charges' error bars), in VASP at 500 eV, 48 atoms of S4 (P-1), 2 k-points, 300 bands: 624 s on 60 CPU cores (Intel(R) Xeon(R) Processor)
Bader basins in critic2, 48 atoms of S4 (P-1), grid 120×240×288: 20.6 s with 16 CPU threads (Intel(R) Xeon(R) Processor)
Hirshfeld charges in critic2, 48 atoms of S4 (P-1), grid 120×240×288: 42.3 s with 16 CPU threads (Intel(R) Xeon(R) Processor)
